# A pull to the peak of the stress for S10: In3Ag3N4O16

Its self-consistent runs, the preliminary ones and those for corrections included. Energies and band edges depend on the cutoff and k-points, and different programs and functionals share no zero. A gap that is reported also takes in k-points off these meshes
| Program | Functional | Cutoff (eV) | Cell | Å³/atom | k-points | Energy (eV) | Band edges on its mesh (eV) | Pressure (GPa) | Largest force (eV/Å) |
| --- | --- | --- | --- | --- | --- | --- | --- | --- | --- |
| Our DFT code | r2scan+rvv10 | 500 | Ag3In3N4O16 | 12.323 | 18 | −50243.33864 | 6.4616 8.3251 | −0.001 | 0.0060 |
| Our DFT code | r2scan+rvv10 | 500 | Ag3In3N4O16 | 12.323 | 67 | −50243.33861 | 6.4602 8.3251 | −0.001 | 0.0060 |
| Our DFT code | r2scan+rvv10 | 500 | Ag3In3N4O16 | 12.377 | 30 | −50243.33333 | 6.3892 8.2569 | −0.084 | 0.0010 |
| Our DFT code | r2scan+rvv10 | 500 | Ag3In3N4O16 | 12.501 | 30 | −50243.32644 | 6.2657 8.0915 | −0.718 | 0.0020 |
| Our DFT code | r2scan+rvv10 | 500 | Ag3In3N4O16 | 12.501 | 30 | −50243.32105 | 6.2484 8.0768 | −0.897 | 0.0012 |
| Our DFT code | r2scan+rvv10 | 500 | Ag3In3N4O16 | 12.376 | 30 | −50243.32636 | 6.3670 8.2650 | −0.059 | 0.0017 |
| Our DFT code | r2scan+rvv10 | 500 | Ag3In3N4O16 | 12.376 | 30 | −50243.32973 | 6.3820 8.2507 | −0.167 | 0.0020 |
| Our DFT code | r2scan+rvv10 | 500 | Ag3In3N4O16 | 12.376 | 30 | −50243.32879 | 6.3667 8.2444 | −0.139 | 0.0011 |
| Our DFT code | r2scan+rvv10 | 500 | Ag3In3N4O16 | 12.395 | 30 | −50243.33418 | 6.3844 8.2379 | −0.147 | 0.0008 |
| Our DFT code | r2scan+rvv10 | 500 | Ag3In3N4O16 | 12.603 | 30 | −50243.27440 | 6.1695 7.9936 | −0.428 | 0.0020 |
| Our DFT code | r2scan+rvv10 | 500 | Ag3In3N4O16 | 12.617 | 30 | −50243.27484 | 6.1509 7.9714 | −0.492 | 0.0010 |
| Our DFT code | r2scan+rvv10 | 500 | Ag3In3N4O16 | 12.618 | 30 | −50243.27486 | 6.1477 7.9673 | −0.497 | 0.0010 |
| Our DFT code | r2scan+rvv10 | 500 | Ag3In3N4O16 | 12.901 | 30 | −50243.18430 | 5.9472 7.5737 | −0.465 | 0.0008 |
| Our DFT code | r2scan+rvv10 | 500 | Ag3In3N4O16 | 12.881 | 30 | −50243.19976 | 5.9566 7.5913 | −0.381 | 0.0008 |
| Our DFT code | r2scan+rvv10 | 500 | Ag3In3N4O16 | 12.875 | 30 | −50243.20129 | 5.9737 7.6068 | −0.324 | 0.0020 |
| Our DFT code | r2scan+rvv10 | 500 | Ag3In3N4O16 | 12.871 | 30 | −50243.20131 | 5.9769 7.6104 | −0.309 | 0.0019 |
| Our DFT code | r2scan+rvv10 | 500 | Ag3In3N4O16 | 12.869 | 30 | −50243.20132 | 5.9783 7.6125 | −0.302 | 0.0014 |
| Our DFT code | r2scan+rvv10 | 500 | Ag3In3N4O16 | 12.508 | 30 | −50243.31213 | 6.2621 8.1008 | −0.352 | 0.0007 |
| Our DFT code | r2scan+rvv10 | 500 | Ag3In3N4O16 | 12.505 | 30 | −50243.31220 | 6.2672 8.1055 | −0.340 | 0.0023 |
| Our DFT code | r2scan+rvv10 | 500 | Ag3In3N4O16 | 12.762 | 30 | −50243.20957 | 6.0138 7.7822 | −0.625 | 0.0008 |
| Our DFT code | r2scan+rvv10 | 500 | Ag3In3N4O16 | 12.767 | 30 | −50243.21437 | 6.0286 7.7643 | −0.501 | 0.0019 |
| Our DFT code | r2scan+rvv10 | 500 | Ag3In3N4O16 | 12.766 | 30 | −50243.21502 | 6.0428 7.7551 | −0.430 | 0.0019 |
| Our DFT code | r2scan+rvv10 | 500 | Ag3In3N4O16 | 12.767 | 30 | −50243.21509 | 6.0415 7.7547 | −0.451 | 0.0007 |
| Our DFT code | r2scan+rvv10 | 500 | Ag3In3N4O16 | 12.562 | 30 | −50243.29516 | 6.2072 8.0365 | −0.425 | 0.0023 |
| Our DFT code | r2scan+rvv10 | 500 | Ag3In3N4O16 | 12.694 | 30 | −50243.24410 | 6.0818 7.8614 | −0.518 | 0.0011 |
| Our DFT code | r2scan+rvv10 | 500 | Ag3In3N4O16 | 12.693 | 30 | −50243.24435 | 6.0784 7.8672 | −0.530 | 0.0008 |
